# A pull to the peak of the stress for S39: TaVCu18As3PO24

Its self-consistent runs, the preliminary ones and those for corrections included. Energies and band edges depend on the cutoff and k-points, and different programs and functionals share no zero. A gap that is reported also takes in k-points off these meshes
| Program | Functional | Cutoff (eV) | Cell | Å³/atom | k-points | Energy (eV) | Band edges on its mesh (eV) | Pressure (GPa) | Largest force (eV/Å) |
| --- | --- | --- | --- | --- | --- | --- | --- | --- | --- |
| Our DFT code | r2scan+rvv10 | 500 | Cu18Ta1V1As3P1O24 | 11.444 | 19 | −161178.63816 | 11.1160 11.7247 | −0.000 | 0.0004 |
| Our DFT code | r2scan+rvv10 | 500 | Cu18Ta1V1As3P1O24 | 11.444 | 52 | −161178.63825 | 11.1160 11.7247 | −0.000 | 0.0004 |
| Our DFT code | r2scan+rvv10 | 500 | Cu18Ta1V1As3P1O24 | 11.444 | 42 | −161178.63826 | 11.1160 11.7247 | −0.001 | 0.0004 |
| Our DFT code | r2scan+rvv10 | 500 | Cu18Ta1V1As3P1O24 | 11.494 | 38 | −161178.61557 | 11.0296 11.6242 | −0.774 | 0.0009 |
| Our DFT code | r2scan+rvv10 | 500 | Cu18Ta1V1As3P1O24 | 11.609 | 38 | −161178.57612 | 10.8474 11.4385 | −1.791 | 0.0016 |
| Our DFT code | r2scan+rvv10 | 500 | Cu18Ta1V1As3P1O24 | 11.609 | 38 | −161178.58855 | 10.8561 11.4613 | −1.527 | 0.0018 |
| Our DFT code | r2scan+rvv10 | 500 | Cu18Ta1V1As3P1O24 | 11.493 | 38 | −161178.60806 | 11.0296 11.6350 | −0.688 | 0.0016 |
| Our DFT code | r2scan+rvv10 | 500 | Cu18Ta1V1As3P1O24 | 11.493 | 38 | −161178.61007 | 11.0304 11.6420 | −0.635 | 0.0005 |
| Our DFT code | r2scan+rvv10 | 500 | Cu18Ta1V1As3P1O24 | 11.493 | 38 | −161178.60700 | 11.0282 11.6279 | −0.820 | 0.0015 |
| Our DFT code | r2scan+rvv10 | 500 | Cu18Ta1V1As3P1O24 | 11.445 | 38 | −161178.61850 | 11.1053 11.7001 | −0.367 | 0.0018 |
| Our DFT code | r2scan+rvv10 | 500 | Cu18Ta1V1As3P1O24 | 11.448 | 38 | −161178.61849 | 11.1015 11.6968 | −0.384 | 0.0021 |
| Our DFT code | r2scan+rvv10 | 500 | Cu18Ta1V1As3P1O24 | 11.450 | 38 | −161178.33637 | 11.0582 11.6245 | −1.329 | 0.0008 |
| Our DFT code | r2scan+rvv10 | 500 | Cu18Ta1V1As3P1O24 | 11.471 | 38 | −161178.33853 | 11.0256 11.6015 | −1.455 | 0.0017 |
| Our DFT code | r2scan+rvv10 | 500 | Cu18Ta1V1As3P1O24 | 11.478 | 38 | −161178.34100 | 11.0156 11.6031 | −1.435 | 0.0024 |
| Our DFT code | r2scan+rvv10 | 500 | Cu18Ta1V1As3P1O24 | 11.473 | 38 | −161178.34151 | 11.0230 11.6048 | −1.451 | 0.0014 |
| Our DFT code | r2scan+rvv10 | 500 | Cu18Ta1V1As3P1O24 | 11.470 | 38 | −161178.34200 | 11.0278 11.6092 | −1.430 | 0.0011 |
| Our DFT code | r2scan+rvv10 | 500 | Cu18Ta1V1As3P1O24 | 11.475 | 38 | −161177.53127 | 10.9433 11.5078 | −2.244 | 0.0125 |
| Our DFT code | r2scan+rvv10 | 500 | Cu18Ta1V1As3P1O24 | 11.542 | 38 | −161177.53610 | 10.8396 11.4214 | −2.612 | 0.0107 |
| Our DFT code | r2scan+rvv10 | 500 | Cu18Ta1V1As3P1O24 | 11.539 | 38 | −161177.55341 | 10.8435 11.4254 | −2.609 | 0.0075 |
| Our DFT code | r2scan+rvv10 | 500 | Cu18Ta1V1As3P1O24 | 11.585 | 38 | −161176.39972 | 10.6691 11.2586 | −3.351 | 0.0135 |
| Our DFT code | r2scan+rvv10 | 500 | Cu18Ta1V1As3P1O24 | 11.621 | 38 | −161176.41606 | 10.6135 11.2301 | −3.327 | 0.0104 |
| Our DFT code | r2scan+rvv10 | 500 | Cu18Ta1V1As3P1O24 | 11.652 | 38 | −161176.42437 | 10.5680 11.2058 | −3.266 | 0.0122 |
| Our DFT code | r2scan+rvv10 | 500 | Cu18Ta1V1As3P1O24 | 11.733 | 38 | −161175.22246 | 10.4244 11.0108 | −2.888 | 0.0044 |
| Our DFT code | r2scan+rvv10 | 500 | Cu18Ta1V1As3P1O24 | 11.862 | 38 | −161175.32008 | 10.2517 10.8869 | −2.618 | 0.0074 |
| Our DFT code | r2scan+rvv10 | 500 | Cu18Ta1V1As3P1O24 | 11.905 | 38 | −161175.32173 | 10.1925 10.8282 | −2.822 | 0.0102 |
| Our DFT code | r2scan+rvv10 | 500 | Cu18Ta1V1As3P1O24 | 11.600 | 38 | −161177.01773 | 10.6996 11.3127 | −3.034 | 0.0043 |
| Our DFT code | r2scan+rvv10 | 500 | Cu18Ta1V1As3P1O24 | 11.789 | 38 | −161175.82036 | 10.3583 11.0088 | −3.373 | 0.0043 |
| Our DFT code | r2scan+rvv10 | 500 | Cu18Ta1V1As3P1O24 | 11.759 | 38 | −161175.82363 | 10.4014 11.0496 | −3.213 | 0.0071 |
| Our DFT code | r2scan+rvv10 | 500 | Cu18Ta1V1As3P1O24 | 11.627 | 38 | −161176.72581 | 10.6290 11.2588 | −3.173 | 0.0105 |
| Our DFT code | r2scan+rvv10 | 500 | Cu18Ta1V1As3P1O24 | 11.708 | 38 | −161176.12118 | 10.4756 11.1254 | −3.292 | 0.0021 |
| Our DFT code | r2scan+rvv10 | 500 | Cu18Ta1V1As3P1O24 | 11.696 | 38 | −161176.12107 | 10.4917 11.1356 | −3.306 | 0.0068 |
